# Charges and bonding: CaTi2V4O15, polymorph F1

Calculated with VASP (r²SCAN+rVV10, r²SCAN and HSE06).

The nominal charges in CaTi2V4O15 are Ca +2, Ti +4, V +5 and O -2.

Charges and bonding of CaTi2V4O15 in polymorph F1
Structure: F1-1 (C2/m), 44 atoms, standing for 98% of the weight at 300 K
That share includes any other orderings that were assigned to it
Method: Bader basins of the density in r²SCAN with rVV10, by critic2

Bader charges (e) and basin volumes (Å³), as each element's mean (± is the change with lighter settings and to HSE06, and at least 0.01)
Ca: +1.66 ± 0.01, nominal charge +2, volume 12.1
Ti: +2.33 ± 0.07, nominal charge +4, volume 7.1, sites from +2.31 to +2.34
V: +2.30 ± 0.07, nominal charge +5, volume 7.0, sites from +2.28 to +2.32
O: -1.03 ± 0.03, nominal charge -2, volume 14.9, sites from -1.15 to -0.84
Nominal charges are assumed with the formula, for every polymorph alike, and need not be this structure's oxidation states

Hirshfeld charges (e), as each element's mean
Ca +0.44, Ti +0.61, V +0.61, O -0.27

Least density on the line between neighbours (e/Å³), as a mean, with their mean distance and the ELF there
V–O: 1.11 at 1.81 Å, ELF 0.29
Ti–O: 0.77 at 1.94 Å, ELF 0.22
Ca–O: 0.26 at 2.34 Å, ELF 0.07

Range of the smooth density's electrostatic energy at the nuclei, among each element's sites (eV; not core levels: no exchange, correlation or one-centre terms)
Ca 0.00, Ti 0.11, V 0.58, O 1.30

Wall time and hardware
Rough PBE steps, only to start the orbitals (for the charges), in VASP at 600 eV, 44 atoms of F1-1 (C2/m), 8 k-points, 216 bands: 486 s on 16 CPU cores (Intel(R) Xeon(R) Processor)
r²SCAN+rVV10, self-consistent (for the charges), in VASP at 600 eV, 44 atoms of F1-1 (C2/m), 8 k-points, 216 bands: 841 s on 16 CPU cores (Intel(R) Xeon(R) Processor)
r²SCAN+rVV10, ELF of converged orbitals (for the charges), in VASP at 600 eV, 44 atoms of F1-1 (C2/m), 8 k-points, 216 bands: 15 s on 16 CPU cores (Intel(R) Xeon(R) Processor)
Rough PBE steps, only to start the orbitals (for the charges' error bars), in VASP at 500 eV, 44 atoms of F1-1 (C2/m), 4 k-points, 216 bands: 132 s on 16 CPU cores (AMD EPYC)
r²SCAN, self-consistent (for the charges' error bars), in VASP at 500 eV, 44 atoms of F1-1 (C2/m), 4 k-points, 216 bands: 153 s on 16 CPU cores (AMD EPYC)
HSE06, self-consistent from converged r²SCAN orbitals (for the charges' error bars), in VASP at 500 eV, 44 atoms of F1-1 (C2/m), 4 k-points, 212 bands: 4672 s on 16 CPU cores (AMD EPYC)
Bader basins in critic2, 44 atoms of F1-1 (C2/m), grid 54×120×300: 9.5 s with 16 CPU threads (Intel(R) Xeon(R) Processor)
Hirshfeld charges in critic2, 44 atoms of F1-1 (C2/m), grid 54×120×300: 23.9 s with 16 CPU threads (Intel(R) Xeon(R) Processor)
